# Powder patterns and thermal motion: Na8Li7Ga7Cu8Br30, polymorph F1

DFT here is VASP in r²SCAN+rVV10.

The nominal charges in Na8Li7Ga7Cu8Br30 are Na +1, Li +1, Ga +1, Cu +1 and Br -1.

Conventional cell of polymorph F1 at 300 K, from DFT's static cell and the learned potential's expansion by zero-point and thermal motion together
Polymorph F1 is an ensemble of orderings, and the values are those of ordering F1-1 (P1, 60 atoms) alone. It stands for 72% of the weight at 300 K, which is its own and that of any other orderings that weren't calculated and are assigned to it. It is periodic, so disorder among the sites isn't included.
| Space group | a (Å) | b | c | α (°) | β | γ |
| --- | --- | --- | --- | --- | --- | --- |
| P1 | 10.822 | 12.714 | 13.459 | 112.1 | 96.8 | 112.1 |

Its highest X-ray peaks from 2θ = 3.1° to 70°, simulated for a wavelength of 1.5406 Å and lines 0.12° wide, each given by the reflection that adds the most at its top
| h k l | d (Å) | 2θ (°) | Peak's height (highest = 100) |
| --- | --- | --- | --- |
| 0 0 1 | 11.881 | 7.43 | 16 |
| 3 −2 1 | 3.360 | 26.50 | 36 |
| 1 2 1 | 3.282 | 27.15 | 21 |
| 1 −2 4 | 3.087 | 28.90 | 17 |
| 2 −4 0 | 2.929 | 30.50 | 100 |
| 4 0 2 | 2.015 | 44.95 | 18 |

Mean square displacements in F1 at 300 K, in the learned potential (Å²)
| Li | Na | Cu | Ga | Br |
| --- | --- | --- | --- | --- |
| 0.0440 | 0.0359 | 0.0388 | 0.0345 | 0.0268 |

Limits and warnings
Texture, absorption, anomalous scattering and diffuse scattering are left out.
The peaks' angles have no error bar, since the learned potential's relaxed structure is too far from DFT's for their lines to be compared.
Each ordering is periodic, so lines that come only from its order would be weaker, broader or absent in a disordered sample.
For these phonons DFT's structure of F1 was relaxed afresh in the learned potential, which changed it by 1.3% in volume and up to 0.50 Å in an atom's place. Only the thermal motion and expansion come from the result, which can differ from the search's structure too.
In F1 48% of the rms force at 300 K isn't harmonic, so its values at that temperature and above are rough.
No separate long-range electric term is added to the phonons, so the splitting of longitudinal from transverse optical modes is missing at Γ and rough near it.
